# Thermodynamic integration for F1-1: CsAl3HgH12

Its self-consistent runs, the preliminary ones and those for corrections included. Energies and band edges depend on the cutoff and k-points, and different programs and functionals share no zero
| Program | Functional | Cutoff (eV) | Cell | Å³/atom | k-points | Energy (eV) | Pressure (GPa) | Largest force (eV/Å) |
| --- | --- | --- | --- | --- | --- | --- | --- | --- |
| VASP | r2scan+rvv10 | 600 | Cs2Hg2Al6H24 | 12.376 | 14 | −275.86344 | −0.174 | 0.0706 |
| VASP | r2scan+rvv10 | 600 | Cs4Hg4Al12H48 | 14.049 | 6 | −543.11804 | −0.358 | 3.8093 |
| VASP | r2scan+rvv10 | 600 | Cs4Hg4Al12H48 | 15.893 | 6 | −530.36044 | −0.206 | 5.2773 |
| VASP | r2scan+rvv10 | 600 | Cs4Hg4Al12H48 | 13.543 | 6 | −543.43671 | −0.816 | 3.0333 |
| VASP | r2scan+rvv10 | 600 | Cs4Hg4Al12H48 | 12.757 | 4 | −548.78238 | −0.192 | 1.7771 |
| VASP | r2scan+rvv10 | 600 | Cs4Hg4Al12H48 | 13.725 | 6 | −540.51797 | −0.909 | 3.7580 |
| VASP | r2scan+rvv10 | 600 | Cs4Hg4Al12H48 | 13.666 | 6 | −544.42524 | −0.435 | 2.7114 |
| VASP | r2scan+rvv10 | 600 | Cs4Hg4Al12H48 | 15.307 | 6 | −535.22327 | −1.739 | 3.8724 |
| VASP | r2scan+rvv10 | 600 | Cs4Hg4Al12H48 | 13.794 | 4 | −542.98475 | −0.415 | 3.1204 |
| VASP | r2scan+rvv10 | 600 | Cs4Hg4Al12H48 | 13.854 | 6 | −543.70646 | −1.001 | 3.4425 |
| VASP | r2scan+rvv10 | 600 | Cs4Hg4Al12H48 | 13.988 | 6 | −543.40532 | −1.732 | 3.4055 |
| VASP | r2scan+rvv10 | 600 | Cs4Hg4Al12H48 | 12.913 | 6 | −548.04721 | −0.246 | 1.9534 |
| VASP | r2scan+rvv10 | 600 | Cs4Hg4Al12H48 | 12.977 | 4 | −544.88224 | −0.812 | 2.5184 |
| VASP | r2scan+rvv10 | 600 | Cs4Hg4Al12H48 | 15.991 | 6 | −539.63796 | −1.419 | 3.7907 |
